# More states and competing phases in DFT: SrCuHg3Au2I12

DFT here is VASP in r²SCAN+rVV10.

S524, as DFT relaxed it:
P1; a 4.344, b 13.970, c 23.383, α 86.6, β 87.8, γ 81.9
Sr 0.386 0.792 0.528
Sr 0.681 0.241 0.474
Cu 0.294 0.739 0.859
Cu 0.155 0.334 0.344
Hg 0.834 0.797 0.347
Hg 0.813 0.732 0.005
Hg 0.321 0.760 0.174
Hg 0.526 0.254 0.075
Hg 0.989 0.238 0.911
Hg 0.055 0.252 0.246
Au 0.788 0.698 0.658
Au 0.022 0.730 0.761
Au 0.306 0.209 0.653
Au 0.569 0.262 0.748
I 0.490 0.667 0.397
I 0.856 0.881 0.625
I 0.888 0.623 0.884
I 0.640 0.884 0.113
I 0.454 0.610 0.057
I 0.132 0.861 0.947
I 0.191 0.905 0.279
I 0.431 0.589 0.721
I 0.836 0.923 0.451
I 0.950 0.613 0.553
I 0.979 0.633 0.225
I 0.553 0.863 0.793
I 0.232 0.153 0.378
I 0.582 0.352 0.604
I 0.463 0.105 0.881
I 0.102 0.382 0.127
I 0.996 0.118 0.046
I 0.568 0.376 0.953
I 0.628 0.407 0.292
I 0.972 0.103 0.723
I 0.110 0.416 0.443
I 0.230 0.111 0.554
I 0.596 0.132 0.213
I 0.046 0.366 0.785
Sr has 7 I at 3.27–3.60 Å; Cu has 4 I at 2.59–2.91 Å; Hg has 2 to 4 I at 2.67–3.25 Å; Au has 2 or 3 I at 2.65–2.88 Å.

The relaxation of S524 on the coarser k-mesh, printed by the script:
step    energy/eV  volume/Å³  force/(eV/Å)  pressure/GPa  cycles
   1  -1151.93149   1362.604        0.3769         0.895      31
   2  -1151.96984   1390.013        0.3658         0.682      24
   3  -1152.10325    1396.21        0.1593         0.218      15
   4  -1152.12687   1393.079        0.2029          0.12      17
   5  -1152.12348   1408.674        0.1253        -0.205      18
   6  -1152.13209   1405.496        0.1104        -0.142      15
   7  -1152.14216   1397.961        0.0558         0.012      16
   8  -1152.14558   1399.683        0.0401        -0.049      23
   9  -1152.14682   1401.653          0.02        -0.076      16

VASP's OSZICAR for S524, on the final 8×3×2 k-mesh:
       N       E                     dE             d eps       ncg     rms          rms(c)
DAV:   1     0.498202669757E+04    0.49820E+04   -0.21259E+05 29360   0.180E+03
DAV:   2    -0.306113567448E+02   -0.50126E+04   -0.47082E+04 35136   0.689E+02
DAV:   3    -0.114025033198E+04   -0.11096E+04   -0.10721E+04 46856   0.340E+02
DAV:   4    -0.128208350676E+04   -0.14183E+03   -0.13774E+03 49064   0.180E+02
DAV:   5    -0.129684646122E+04   -0.14763E+02   -0.14507E+02 50176   0.484E+01
DAV:   6    -0.129853686079E+04   -0.16904E+01   -0.16621E+01 49264   0.161E+01    0.746E+01
DAV:   7    -0.115366647412E+04    0.14487E+03   -0.90400E+01 42384   0.622E+01    0.537E+01
DAV:   8    -0.115215474777E+04    0.15117E+01   -0.18971E+01 48328   0.359E+01    0.400E+01
DAV:   9    -0.115326913690E+04   -0.11144E+01   -0.36608E+01 45872   0.232E+01    0.270E+01
DAV:  10    -0.115295086467E+04    0.31827E+00   -0.10389E+01 35784   0.219E+01    0.150E+01
DAV:  11    -0.115260360714E+04    0.34726E+00   -0.26822E+00 39400   0.107E+01    0.781E+00
DAV:  12    -0.115230896583E+04    0.29464E+00   -0.10424E+00 44920   0.701E+00    0.697E+00
DAV:  13    -0.115230803540E+04    0.93044E-03   -0.14767E+00 42232   0.692E+00    0.635E+00
DAV:  14    -0.115218046405E+04    0.12757E+00   -0.56720E-01 43312   0.625E+00    0.383E+00
DAV:  15    -0.115218012702E+04    0.33703E-03   -0.69198E-01 46416   0.405E+00    0.199E+00
DAV:  16    -0.115215248765E+04    0.27639E-01   -0.19524E-01 37064   0.350E+00    0.105E+00
DAV:  17    -0.115215860810E+04   -0.61205E-02   -0.76033E-02 41920   0.894E-01    0.874E-01
DAV:  18    -0.115215836039E+04    0.24772E-03   -0.49076E-03 41808   0.273E-01    0.765E-01
DAV:  19    -0.115215838386E+04   -0.23467E-04   -0.19288E-03 41400   0.302E-01    0.538E-01
DAV:  20    -0.115215801749E+04    0.36637E-03   -0.47643E-03 40632   0.482E-01    0.219E-01
DAV:  21    -0.115215803938E+04   -0.21898E-04   -0.23726E-03 38520   0.238E-01    0.212E-01
DAV:  22    -0.115215805603E+04   -0.16644E-04   -0.35982E-04 37392   0.724E-02    0.205E-01
DAV:  23    -0.115215793393E+04    0.12210E-03   -0.49277E-04 38712   0.142E-01    0.122E-01
DAV:  24    -0.115215796398E+04   -0.30056E-04   -0.25907E-04 38496   0.549E-02    0.113E-01
DAV:  25    -0.115215793436E+04    0.29622E-04   -0.22456E-05 18408   0.242E-02    0.112E-01
DAV:  26    -0.115215788691E+04    0.47457E-04   -0.80477E-05 23296   0.407E-02    0.117E-01
DAV:  27    -0.115215780853E+04    0.78373E-04   -0.52129E-04 38288   0.592E-02    0.122E-01
DAV:  28    -0.115215774887E+04    0.59664E-04   -0.79150E-04 35728   0.493E-02    0.993E-02
DAV:  29    -0.115215778188E+04   -0.33011E-04   -0.96608E-05 29896   0.701E-02    0.650E-02
DAV:  30    -0.115215776957E+04    0.12313E-04   -0.98400E-05 28184   0.340E-02    0.388E-02
DAV:  31    -0.115215776746E+04    0.21089E-05   -0.57696E-05 21704   0.261E-02
   1 F= -.11521578E+04 E0= -.11521293E+04  d E =-.568691E-01  mag=    -0.0371

S781, as DFT relaxed it:
P1; a 4.352, b 13.962, c 23.353, α 86.4, β 88.4, γ 82.5
Sr 0.371 0.791 0.526
Sr 0.691 0.243 0.480
Cu 0.165 0.337 0.349
Cu 0.267 0.211 0.653
Hg 0.798 0.803 0.347
Hg 0.775 0.751 0.009
Hg 0.314 0.761 0.176
Hg 0.519 0.259 0.079
Hg 0.970 0.240 0.910
Hg 0.049 0.258 0.249
Au 0.767 0.697 0.658
Au 0.354 0.722 0.857
Au 0.024 0.728 0.759
Au 0.518 0.259 0.745
I 0.473 0.668 0.398
I 0.863 0.878 0.626
I 0.948 0.607 0.896
I 0.629 0.892 0.121
I 0.454 0.618 0.060
I 0.108 0.878 0.956
I 0.171 0.910 0.283
I 0.418 0.585 0.720
I 0.820 0.925 0.453
I 0.924 0.612 0.554
I 0.974 0.636 0.229
I 0.610 0.863 0.799
I 0.232 0.157 0.383
I 0.555 0.348 0.612
I 0.440 0.106 0.883
I 0.108 0.388 0.130
I 0.985 0.124 0.051
I 0.557 0.376 0.955
I 0.634 0.411 0.297
I 0.924 0.110 0.718
I 0.124 0.418 0.448
I 0.245 0.113 0.561
I 0.583 0.138 0.218
I 0.024 0.365 0.786
Sr has 7 I at 3.26–3.57 Å; Cu has 3 or 4 I at 2.55–2.69 Å; Hg has 2 to 4 I at 2.66–3.25 Å; Au has 2 or 3 I at 2.63–3.02 Å.

The relaxation of S781 on the coarser k-mesh, printed by the script:
step    energy/eV  volume/Å³  force/(eV/Å)  pressure/GPa  cycles
   1  -1151.92773    1369.45        0.3751         0.965      30
   2   -1151.9617   1396.994        0.3644         0.684      15
   3  -1152.07989   1399.445        0.1658         0.268      18
   4  -1152.09083   1399.657        0.3012         0.136      17
   5  -1152.06426   1412.918        0.1534        -0.288      17
   6  -1152.10223   1407.243        0.0777        -0.052      16
   7  -1152.10509    1404.72        0.0679         -0.02      16
   8  -1152.10821   1403.987        0.0271        -0.032      18

VASP's OSZICAR for S781, on the final 8×3×2 k-mesh:
       N       E                     dE             d eps       ncg     rms          rms(c)
DAV:   1     0.498490279307E+04    0.49849E+04   -0.21249E+05 29424   0.180E+03
DAV:   2    -0.312813860211E+02   -0.50162E+04   -0.47142E+04 35288   0.690E+02
DAV:   3    -0.113987769018E+04   -0.11086E+04   -0.10702E+04 46824   0.339E+02
DAV:   4    -0.128206914053E+04   -0.14219E+03   -0.13799E+03 49040   0.179E+02
DAV:   5    -0.129689082773E+04   -0.14822E+02   -0.14568E+02 50224   0.484E+01
DAV:   6    -0.129860542334E+04   -0.17146E+01   -0.16862E+01 49072   0.162E+01    0.749E+01
DAV:   7    -0.115357711269E+04    0.14503E+03   -0.84418E+01 42208   0.617E+01    0.539E+01
DAV:   8    -0.115246280868E+04    0.11143E+01   -0.24641E+01 47016   0.378E+01    0.408E+01
DAV:   9    -0.115336369364E+04   -0.90088E+00   -0.35728E+01 44584   0.222E+01    0.308E+01
DAV:  10    -0.115287008680E+04    0.49361E+00   -0.29924E+01 35000   0.238E+01    0.175E+01
DAV:  11    -0.115298435170E+04   -0.11426E+00   -0.39499E+00 40224   0.872E+00    0.891E+00
DAV:  12    -0.115226045261E+04    0.72390E+00   -0.98217E-01 43976   0.945E+00    0.731E+00
DAV:  13    -0.115216852899E+04    0.91924E-01   -0.10333E+00 46424   0.556E+00    0.523E+00
DAV:  14    -0.115214980052E+04    0.18728E-01   -0.32853E-01 38288   0.339E+00    0.305E+00
DAV:  15    -0.115212346864E+04    0.26332E-01   -0.22832E-01 45616   0.369E+00    0.157E+00
DAV:  16    -0.115213012000E+04   -0.66514E-02   -0.12097E-01 45920   0.168E+00    0.122E+00
DAV:  17    -0.115213042133E+04   -0.30133E-03   -0.20551E-02 38968   0.701E-01    0.980E-01
DAV:  18    -0.115212954970E+04    0.87163E-03   -0.53987E-03 36760   0.444E-01    0.836E-01
DAV:  19    -0.115212894139E+04    0.60831E-03   -0.97958E-03 43256   0.494E-01    0.415E-01
DAV:  20    -0.115212910966E+04   -0.16826E-03   -0.39881E-03 41544   0.415E-01    0.187E-01
DAV:  21    -0.115212916772E+04   -0.58066E-04   -0.97766E-04 39344   0.128E-01    0.158E-01
DAV:  22    -0.115212912418E+04    0.43541E-04   -0.14308E-04 34376   0.105E-01    0.113E-01
DAV:  23    -0.115212904935E+04    0.74832E-04   -0.25378E-04 41280   0.109E-01    0.695E-02
DAV:  24    -0.115212905507E+04   -0.57179E-05   -0.16255E-04 36152   0.549E-02    0.405E-02
DAV:  25    -0.115212905894E+04   -0.38679E-05   -0.17315E-05 19032   0.280E-02
   1 F= -.11521291E+04 E0= -.11521112E+04  d E =-.357930E-01  mag=    -0.6358

AuI, as DFT relaxed it:
P42/ncm (origin choice 1); a 4.281, b 4.281, c 14.079, α 90.0, β 90.0, γ 90.0
Au 4c 0.750 0.250 0.750
I 4e 0.000 0.500 0.598
Au has 2 I at 2.63 Å.

The relaxation of AuI on the coarser k-mesh, printed by the script:
step   energy/eV  volume/Å³  force/(eV/Å)  pressure/GPa  cycles
   1   -295.3525    266.469         0.165         -0.93      10
   2  -295.36241    261.173        0.1796        -0.712      18
   3  -295.37021     257.15         0.012         0.081      12
   4  -295.37051    258.059        0.0018        -0.002      13

VASP's OSZICAR for AuI, on the final 6×6×2 k-mesh:
       N       E                     dE             d eps       ncg     rms          rms(c)
DAV:   1    -0.295390004884E+03   -0.29539E+03   -0.20108E+00  3640   0.146E+01    0.638E+00
DAV:   2    -0.295388301726E+03    0.17032E-02   -0.15031E-01  5016   0.418E+00    0.436E+00
DAV:   3    -0.295387707555E+03    0.59417E-03   -0.46875E-02  4512   0.164E+00    0.613E-01
DAV:   4    -0.295385499204E+03    0.22084E-02   -0.72438E-03  4816   0.103E+00    0.236E-01
DAV:   5    -0.295385491984E+03    0.72196E-05   -0.12134E-03  4560   0.231E-01    0.105E-01
DAV:   6    -0.295385511250E+03   -0.19266E-04   -0.82692E-05  4464   0.123E-01    0.484E-02
DAV:   7    -0.295385515452E+03   -0.42027E-05   -0.13391E-05  3144   0.311E-02    0.171E-02
DAV:   8    -0.295385516228E+03   -0.77525E-06   -0.53802E-06  2256   0.213E-02
   1 F= -.29538552E+03 E0= -.29538552E+03  d E =-.122022E-17

Cu3I4, as DFT relaxed it:
P-43m; a 5.887, b 5.887, c 5.887, α 90.0, β 90.0, γ 90.0
Cu 3d 0.000 0.000 0.500
I 4e 0.744 0.256 0.744
Cu has 4 I at 2.57 Å.

The relaxation of Cu3I4 on the coarser k-mesh, printed by the script:
step   energy/eV  volume/Å³  force/(eV/Å)  pressure/GPa  cycles
   1  -130.53468    208.903        0.0394        -0.862      10
   2  -130.54547    204.753        0.0436        -0.208      15
   3  -130.54702    204.232        0.0066         -0.08      14
   4  -130.54666    203.695         0.005         0.114      14
   5  -130.54696    204.019        0.0005        -0.028      15

VASP's OSZICAR for Cu3I4, on the final 6×6×6 k-mesh:
       N       E                     dE             d eps       ncg     rms          rms(c)
DAV:   1    -0.130785783955E+03   -0.13079E+03   -0.31794E+00  2416   0.184E+01    0.555E+00
DAV:   2    -0.130654180520E+03    0.13160E+00   -0.30547E+00  2304   0.344E+01    0.422E+00
DAV:   3    -0.130548096878E+03    0.10608E+00   -0.52748E-01  2452   0.126E+01    0.105E+00
DAV:   4    -0.130551558267E+03   -0.34614E-02   -0.36387E-02  2964   0.221E+00    0.374E-01
DAV:   5    -0.130550419279E+03    0.11390E-02   -0.64661E-03  2424   0.137E+00    0.112E-01
DAV:   6    -0.130550487558E+03   -0.68279E-04   -0.54419E-04  2304   0.147E-01    0.739E-02
DAV:   7    -0.130550485426E+03    0.21323E-05   -0.12247E-05  2292   0.300E-02    0.398E-02
DAV:   8    -0.130550478879E+03    0.65469E-05   -0.38667E-05  2288   0.107E-01    0.675E-03
DAV:   9    -0.130550479921E+03   -0.10421E-05   -0.57714E-06  1484   0.165E-02
   1 F= -.13055048E+03 E0= -.13053840E+03  d E =-.241647E-01

SrCuHg3Au3I12, as DFT relaxed it:
P1; a 7.507, b 7.649, c 29.711, α 90.9, β 95.9, γ 119.4
Sr 0.028 0.053 0.005
Sr 0.177 0.555 0.506
Cu 0.386 0.738 0.057
Cu 0.542 0.238 0.558
Hg 0.279 0.471 0.262
Hg 0.938 0.808 0.259
Hg 0.600 0.136 0.258
Hg 0.768 0.311 0.758
Hg 0.433 0.639 0.759
Hg 0.110 0.974 0.762
Au 0.015 0.554 0.005
Au 0.526 0.065 0.009
Au 0.536 0.553 0.007
Au 0.685 0.561 0.508
Au 0.164 0.053 0.509
Au 0.687 0.054 0.508
I 0.310 0.356 0.933
I 0.975 0.705 0.931
I 0.658 0.040 0.934
I 0.552 0.910 0.583
I 0.893 0.576 0.585
I 0.227 0.259 0.585
I 0.742 0.755 0.083
I 0.069 0.411 0.082
I 0.393 0.075 0.086
I 0.815 0.205 0.433
I 0.468 0.538 0.434
I 0.134 0.857 0.435
I 0.480 0.451 0.195
I 0.151 0.783 0.195
I 0.823 0.120 0.196
I 0.055 0.496 0.323
I 0.722 0.828 0.322
I 0.389 0.161 0.322
I 0.551 0.328 0.822
I 0.219 0.662 0.822
I 0.885 0.996 0.823
I 0.983 0.283 0.696
I 0.649 0.622 0.695
I 0.313 0.951 0.695
Sr has 6 I at 3.26–3.41 Å; Cu has 3 I at 2.65–2.67 Å; Hg has 2 I at 2.65–2.66 Å; Au has 2 I at 2.56–2.61 Å.

The relaxation of SrCuHg3Au3I12 on the coarser k-mesh, printed by the script:
step    energy/eV  volume/Å³  force/(eV/Å)  pressure/GPa  cycles
   1  -1250.90124   1444.039        0.2448         0.769      11
   2  -1250.92722   1473.096        0.2515         0.549      14
   3  -1251.02852   1479.491        0.0536         0.021      25
   4  -1251.02681    1473.04        0.0551        -0.068      17
   5  -1251.03309   1474.451        0.0219        -0.029      16

VASP's OSZICAR for SrCuHg3Au3I12, on the final 4×4×1 k-mesh:
       N       E                     dE             d eps       ncg     rms          rms(c)
DAV:   1    -0.125126259851E+04   -0.12513E+04   -0.11566E+01  7215   0.151E+01    0.173E+01
DAV:   2    -0.125112181529E+04    0.14078E+00   -0.32679E+00  8175   0.173E+01    0.114E+01
DAV:   3    -0.125111659723E+04    0.52181E-02   -0.73958E-01  9885   0.638E+00    0.662E+00
DAV:   4    -0.125111208704E+04    0.45102E-02   -0.20480E-01  8235   0.448E+00    0.162E+00
DAV:   5    -0.125110800686E+04    0.40802E-02   -0.59357E-02  7935   0.195E+00    0.523E-01
DAV:   6    -0.125111020898E+04   -0.22021E-02   -0.24249E-02  9510   0.474E-01    0.372E-01
DAV:   7    -0.125111030496E+04   -0.95978E-04   -0.93910E-04  8325   0.104E-01    0.428E-01
DAV:   8    -0.125111045267E+04   -0.14771E-03   -0.22550E-04  6375   0.130E-01    0.478E-01
DAV:   9    -0.125111043242E+04    0.20253E-04   -0.45043E-04  8565   0.150E-01    0.500E-01
DAV:  10    -0.125111036337E+04    0.69052E-04   -0.14179E-04  8220   0.853E-02    0.412E-01
DAV:  11    -0.125111034079E+04    0.22583E-04   -0.20034E-05  4125   0.327E-02    0.372E-01
DAV:  12    -0.125111032679E+04    0.13990E-04   -0.54554E-05  5760   0.271E-02    0.324E-01
DAV:  13    -0.125111031644E+04    0.10354E-04   -0.11869E-05  3975   0.190E-02
   1 F= -.12511103E+04 E0= -.12511103E+04  d E =-.110936E-23

SrHg3Au2I12, as DFT relaxed it:
P1; a 4.505, b 8.057, c 40.123, α 86.5, β 90.0, γ 85.4
Sr 0.782 0.904 0.777
Sr 0.277 0.405 0.778
Hg 0.631 0.049 0.432
Hg 0.096 0.851 0.602
Hg 0.950 0.457 0.952
Hg 0.095 0.535 0.431
Hg 0.588 0.350 0.601
Hg 0.491 0.961 0.954
Au 0.789 0.535 0.118
Au 0.140 0.674 0.271
Au 0.792 0.048 0.114
Au 0.145 0.188 0.268
I 0.717 0.267 0.158
I 0.089 0.918 0.310
I 0.842 0.804 0.075
I 0.456 0.999 0.225
I 0.016 0.905 0.477
I 0.718 0.965 0.647
I 0.262 0.196 0.386
I 0.478 0.737 0.557
I 0.303 0.720 0.825
I 0.555 0.571 0.996
I 0.757 0.589 0.730
I 0.326 0.341 0.906
I 0.477 0.723 0.160
I 0.817 0.372 0.309
I 0.118 0.354 0.076
I 0.219 0.455 0.227
I 0.485 0.409 0.477
I 0.209 0.463 0.647
I 0.713 0.686 0.386
I 0.964 0.235 0.556
I 0.798 0.217 0.825
I 0.133 0.086 0.001
I 0.261 0.091 0.730
I 0.874 0.851 0.909
Sr has 6 I at 3.23–3.27 Å; Hg has 2 I at 2.64–2.66 Å; Au has 2 or 4 I at 2.57–2.71 Å.

The relaxation of SrHg3Au2I12 on the coarser k-mesh, printed by the script:
step    energy/eV  volume/Å³  force/(eV/Å)  pressure/GPa  cycles
   1  -1130.09482    1409.93        0.3405         0.905      61
   2  -1130.13168    1438.31        0.3493         0.723      13
   3  -1130.24094   1454.096        0.1005         0.133      12
   4  -1130.25433   1452.101        0.0392        -0.074      14
   5  -1130.24302    1445.68        0.0742        -0.127      16
   6  -1130.25482   1447.412        0.0382        -0.061      17
   7  -1130.25743   1448.893        0.0249        -0.023      13

VASP's OSZICAR for SrHg3Au2I12, on the final 5×3×1 k-mesh:
       N       E                     dE             d eps       ncg     rms          rms(c)
DAV:   1    -0.113138360684E+04   -0.11314E+04   -0.11143E+01  6136   0.304E+01    0.211E+01
DAV:   2    -0.113033943542E+04    0.10442E+01   -0.34358E+00  6240   0.203E+01    0.116E+01
DAV:   3    -0.113042362701E+04   -0.84192E-01   -0.17383E+00  6616   0.595E+00    0.551E+00
DAV:   4    -0.113040673939E+04    0.16888E-01   -0.25798E-01  6656   0.410E+00    0.267E+00
DAV:   5    -0.113040638412E+04    0.35527E-03   -0.71432E-02  6528   0.118E+00    0.995E-01
DAV:   6    -0.113040656473E+04   -0.18061E-03   -0.23280E-02  6848   0.896E-01    0.664E-01
DAV:   7    -0.113040633466E+04    0.23007E-03   -0.50103E-03  6224   0.308E-01    0.583E-01
DAV:   8    -0.113040560367E+04    0.73099E-03   -0.21274E-03  6448   0.384E-01    0.249E-01
DAV:   9    -0.113040559424E+04    0.94268E-05   -0.12393E-03  5808   0.140E-01    0.117E-01
DAV:  10    -0.113040559018E+04    0.40662E-05   -0.29157E-04  5408   0.606E-02    0.862E-02
DAV:  11    -0.113040558971E+04    0.46951E-06   -0.41210E-05  3720   0.260E-02
   1 F= -.11304056E+04 E0= -.11304056E+04  d E =-.480839E-12

SrCu2Hg3AuI12, as DFT relaxed it:
P1; a 8.636, b 12.344, c 14.164, α 74.2, β 85.1, γ 75.7
Sr 0.725 0.666 0.729
Sr 0.216 0.671 0.728
Cu 0.453 0.899 0.450
Cu 0.045 0.407 0.816
Cu 0.893 0.898 0.451
Cu 0.732 0.795 0.222
Hg 0.262 0.321 0.504
Hg 0.232 0.767 0.239
Hg 0.906 0.962 0.984
Hg 0.777 0.283 0.496
Hg 0.552 0.377 0.828
Hg 0.408 0.954 0.998
Au 0.585 0.229 0.249
Au 0.085 0.372 0.242
I 0.042 0.518 0.630
I 0.393 0.471 0.373
I 0.642 0.908 0.868
I 0.689 0.015 0.123
I 0.980 0.564 0.913
I 0.334 0.339 0.129
I 0.864 0.256 0.860
I 0.384 0.114 0.369
I 0.902 0.879 0.639
I 0.203 0.817 0.420
I 0.090 0.175 0.607
I 0.009 0.698 0.154
I 0.538 0.524 0.626
I 0.881 0.457 0.366
I 0.150 0.908 0.864
I 0.179 0.031 0.121
I 0.476 0.580 0.907
I 0.774 0.350 0.129
I 0.315 0.256 0.864
I 0.851 0.110 0.355
I 0.415 0.874 0.638
I 0.721 0.773 0.410
I 0.578 0.184 0.624
I 0.539 0.701 0.160
Sr has 7 I at 3.28–3.91 Å; Cu has 4 I at 2.53–2.70 Å; Hg has 2 to 4 I at 2.64–3.17 Å; Au has 2 or 4 I at 2.58–2.72 Å.

The relaxation of SrCu2Hg3AuI12 on the coarser k-mesh, printed by the script:
step    energy/eV  volume/Å³  force/(eV/Å)  pressure/GPa  cycles
   1  -1074.29209   1378.138        0.5055         0.861      33
   2  -1074.32452   1405.874        0.5048         0.574      18
   3   -1074.4517   1412.638        0.1829         0.162      23
   4  -1074.46712    1407.52        0.0671         0.004      19
   5  -1074.47127   1407.865        0.1322        -0.177      21
   6  -1074.43898   1406.922        0.4434         0.165      23
   7  -1074.46629   1402.643        0.0602         0.018      24
   8  -1074.46762   1401.128        0.0465         0.097      19
   9  -1074.46545   1406.486        0.0824         0.037      18
  10  -1074.47157   1407.441        0.0281         0.056      19

VASP's OSZICAR for SrCu2Hg3AuI12, on the final 3×2×2 k-mesh:
       N       E                     dE             d eps       ncg     rms          rms(c)
DAV:   1    -0.107698196160E+04   -0.10770E+04   -0.11740E+01  6184   0.272E+01    0.241E+01
DAV:   2    -0.108458026225E+04   -0.75983E+01   -0.60299E+01  5824   0.531E+01    0.541E+01
DAV:   3    -0.108072213897E+04    0.38581E+01   -0.13221E+01  6376   0.149E+01    0.248E+01
DAV:   4    -0.107539652589E+04    0.53256E+01   -0.94359E+00  6176   0.137E+01    0.915E+00
DAV:   5    -0.107425447464E+04    0.11421E+01   -0.50532E+00  6064   0.220E+01    0.613E+00
DAV:   6    -0.107474469087E+04   -0.49022E+00   -0.53406E+00  6240   0.586E+00    0.441E+00
DAV:   7    -0.107467948887E+04    0.65202E-01   -0.74375E-01  5528   0.575E+00    0.216E+00
DAV:   8    -0.107469241396E+04   -0.12925E-01   -0.20218E-01  5872   0.155E+00    0.145E+00
DAV:   9    -0.107469606607E+04   -0.36521E-02   -0.31588E-02  5608   0.150E+00    0.936E-01
DAV:  10    -0.107469368060E+04    0.23855E-02   -0.18891E-02  5184   0.117E+00    0.361E-01
DAV:  11    -0.107469421127E+04   -0.53067E-03   -0.11688E-02  6424   0.444E-01    0.225E-01
DAV:  12    -0.107469424200E+04   -0.30736E-04   -0.77451E-04  5176   0.106E-01    0.226E-01
DAV:  13    -0.107469417688E+04    0.65125E-04   -0.11204E-04  3672   0.111E-01    0.186E-01
DAV:  14    -0.107469410174E+04    0.75136E-04   -0.78473E-04  5424   0.257E-01    0.850E-02
DAV:  15    -0.107469416531E+04   -0.63571E-04   -0.70429E-04  5832   0.116E-01    0.112E-01
DAV:  16    -0.107469409681E+04    0.68505E-04   -0.12710E-04  4312   0.105E-01    0.766E-02
DAV:  17    -0.107469409736E+04   -0.55425E-06   -0.67643E-05  3552   0.252E-02
   1 F= -.10746941E+04 E0= -.10746941E+04  d E =-.362101E-16

SrCu2Hg3Au2I12, as DFT relaxed it:
P1; a 7.516, b 7.609, c 14.362, α 87.8, β 87.4, γ 61.0
Sr 0.921 0.669 0.420
Cu 0.009 0.320 0.098
Cu 0.325 0.636 0.101
Hg 0.738 0.906 0.123
Hg 0.083 0.995 0.690
Hg 0.417 0.329 0.689
Au 0.777 0.660 0.660
Au 0.131 0.499 0.210
I 0.331 0.325 0.024
I 0.539 0.665 0.536
I 0.699 0.313 0.802
I 0.026 0.653 0.781
I 0.362 0.991 0.801
I 0.281 0.714 0.285
I 0.911 0.332 0.281
I 0.577 0.044 0.296
I 0.027 0.989 0.032
I 0.899 0.051 0.526
I 0.663 0.628 0.032
I 0.283 0.281 0.526
Sr has 6 I at 3.26–3.40 Å; Cu has 4 I at 2.62–2.72 Å; Hg has 3 or 4 I at 2.68–3.17 Å; Au has 2 or 3 I at 2.57–3.02 Å.

The relaxation of SrCu2Hg3Au2I12 on the coarser k-mesh, printed by the script:
step   energy/eV  volume/Å³  force/(eV/Å)  pressure/GPa  cycles
   1  -586.58508    703.113        0.2839         0.731      12
   2  -586.59825    717.264        0.2795         0.178      39
   3   -586.6666    716.927          0.09          0.07      19
   4  -586.67231    720.899        0.0781         0.009      50
   5  -586.65287    727.601        0.1641        -0.389      21
   6  -586.66806    726.616        0.0596         -0.23      17
   7  -586.67107    726.151        0.0262          -0.2      16
   8  -586.67218     725.57        0.0675        -0.254      16
   9  -586.66199    723.806        0.0888        -0.059      17
  10  -586.67124    724.299         0.127        -0.086      19
  11  -586.67429    723.111         0.028        -0.103      16
  12  -586.67453    723.111        0.0285        -0.087      11
  13  -586.67078     708.74        0.0252         0.219      14
  14  -586.67723    717.841        0.0152         0.014      16

VASP's OSZICAR for SrCu2Hg3Au2I12, on the final 4×4×2 k-mesh:
       N       E                     dE             d eps       ncg     rms          rms(c)
DAV:   1    -0.586683268066E+03   -0.58668E+03   -0.47767E+00  6960   0.121E+01    0.118E+01
DAV:   2    -0.586686171229E+03   -0.29032E-02   -0.71433E-01  8910   0.944E+00    0.763E+00
DAV:   3    -0.586715837715E+03   -0.29666E-01   -0.47682E-01  8390   0.101E+01    0.280E+00
DAV:   4    -0.586679884420E+03    0.35953E-01   -0.23630E-01  7530   0.713E+00    0.994E-01
DAV:   5    -0.586680748930E+03   -0.86451E-03   -0.54568E-02  9860   0.232E+00    0.631E-01
DAV:   6    -0.586680841420E+03   -0.92490E-04   -0.11368E-02  9050   0.950E-01    0.377E-01
DAV:   7    -0.586680879070E+03   -0.37650E-04   -0.22352E-03  8390   0.515E-01    0.218E-01
DAV:   8    -0.586680993297E+03   -0.11423E-03   -0.15964E-03 10250   0.287E-01    0.102E-01
DAV:   9    -0.586680908269E+03    0.85028E-04   -0.30301E-04  8170   0.281E-01    0.610E-02
DAV:  10    -0.586680902715E+03    0.55535E-05   -0.23603E-04  8020   0.134E-01    0.299E-02
DAV:  11    -0.586680905205E+03   -0.24894E-05   -0.24634E-05  5490   0.315E-02
   1 F= -.58668091E+03 E0= -.58668091E+03  d E =-.445401-108
